# Carrier masses: TiSi3PbSe9, polymorph S59

The nominal charges in TiSi3PbSe9 are Ti +4, Si +4, Pb +2 and Se -2.

Band edges (VASP, r²SCAN without spin–orbit coupling; interpolated by BoltzTraP2)
| State | Share that it stands for at 300 K | k-points | Valence top (eV) | Conduction bottom (eV) | Gap (eV) | Fit's miss at held-out points (meV) |
| --- | --- | --- | --- | --- | --- | --- |
| S59 | 1.00 | 156 | 1.778 | 3.176 | 1.398 | 1.4 |

Effective masses at 300 K and a net doping of 10¹⁷ per cm³, in mₑ (BoltzTraP2; the conductivity mass is the harmonic mean of three perpendicular axes; k and [u v w], a lattice direction within 8°, refer to the cell that was run, which may be oblique and unlike the conventional one, and directions in round brackets are Cartesian in its frame; ± is the largest change with a tenth of the k-points left out)
| State | Carriers | Edge's character in the run that relaxed the cell | Edge at k | Valleys there, with spin | Band's width (eV) | Conductivity mass | Lightest | Heaviest | Density-of-states mass |
| --- | --- | --- | --- | --- | --- | --- | --- | --- | --- |
| S59 | holes | Se p 74%, Ti d 18% | (0, 0.5, 0.5) | 2 | 0.27 | 1.60 ± 0.02 | 0.56 along [1 0 0] | over 30 along [1 1 2] | 3.1 |
| S59 | electrons | Ti d 88% | (0.5, 0.5, 0) | 2 | 0.25 | 7.40 ± 0.08 | 2.6 along [1 0 0] | over 30 along [1 1 2] | 6.0 |

The undoped crystal, with the gap for atoms at rest widened by 0.77 eV, as the dielectric-dependent hybrid of r²SCAN widens it
| State | T (K) | Gap (eV) | N_c (per cm³) | N_v (per cm³) | Carriers of each kind (per cm³) |
| --- | --- | --- | --- | --- | --- |
| S59 | 300 | 2.16 | 3.6×10²⁰ | 1.4×10²⁰ | 150 |
| S59 | 600 | 2.16 | 7.2×10²⁰ | 3.3×10²⁰ | 4.0×10¹¹ |
| S59 | 900 | 2.16 | 1.1×10²¹ | 5.9×10²⁰ | 7.0×10¹⁴ |

No mobility from the Boltzmann equation
For holes: It would need the static permittivity and the elastic constants of this cell from DFT.
For electrons: The electrons' conductivity mass is over 3 electron masses, so they would go only about an atomic spacing between collisions, and band transport doesn't describe them.

Wall time and hardware
VASP, r²SCAN, the density and the bands at 156 k-points, with their fit; 28 atoms; 3286 s on 16 CPUs (AMD EPYC)
BoltzTraP2, four fits of the bands with their transport sums; 28 atoms; 10 s on 4 CPUs (Intel Xeon)
BoltzTraP2, one fit with the sums for the Hall factor; 28 atoms; 7 s on 16 CPUs (AMD EPYC)
